# The linear electro-optic effect: Th4Sc2Pd2O13, polymorph F3

The nominal charges in Th4Sc2Pd2O13 are Th +4, Sc +3, Pd +2 and O -2.

The state of this polymorph that was run is F3-1.

The modes are from r²SCAN+rVV10, and the response to a field from r²SCAN, in our DFT code.

A field changes the inverse of ε∞ by r times the field, which is the linear electro-optic effect. In a field too fast for the crystal to change its shape, r has two parts. The electrons' is −4d/n⁴ along a principal axis, from the second-harmonic tensor d that was calculated with the piezoelectricity. In pm/V, with the light's pairs xx, yy, zz, yz, xz and xy as rows and the field along x, y and z as columns, it is:

```
 0.000   1.047   0.000
 0.000   0.617   0.000
 0.000  -0.109   0.000
-0.514   0.000  -0.116
 0.000  -0.436   0.000
 1.231   0.000  -0.448
```

The ions' part comes from modes that both carry a dipole p and have a Raman tensor R. A field E moves the mode by p·E/ω², which changes ε∞ by 4πR/V times that. The dipoles and tensors are those calculated for the infrared and Raman spectra. Each mode gives the following to r₆₃, the largest entry of the whole, and to its own largest entry, in pm/V:

| cm⁻¹ | Symmetry | Size of p (e/√amu) | Size of R (Å²/√amu) | To r₆₃ | Its largest |
| --- | --- | --- | --- | --- | --- |
| 85.9 | A | 0.0356 | 0.761 | 0.0000 | 0.1265 |
| 89.0 | B | 0.1015 | 0.148 | -0.0155 | 0.0448 |
| 92.1 | B | 0.0273 | 0.276 | 0.0003 | 0.0225 |
| 93.6 | A | 0.0792 | 0.444 | 0.0000 | 0.1165 |
| 99.1 | A | 0.0772 | 0.376 | 0.0000 | 0.0859 |
| 105.6 | B | 0.3497 | 0.455 | -0.1499 | 0.3086 |
| 111.5 | B | 0.2503 | 0.212 | 0.0402 | 0.0941 |
| 113.0 | A | 0.4470 | 0.252 | 0.0000 | 0.4096 |
| 115.2 | B | 0.1796 | 0.341 | -0.1117 | 0.1117 |
| 129.7 | A | 0.1552 | 0.310 | 0.0000 | 0.0886 |
| 153.6 | B | 0.6784 | 0.487 | -0.0192 | 0.4687 |
| 154.6 | A | 0.1351 | 0.495 | 0.0000 | 0.1000 |
| 162.7 | A | 0.0679 | 0.303 | 0.0000 | 0.0218 |
| 168.2 | B | 0.4428 | 0.494 | 0.0957 | 0.2061 |
| 174.6 | A | 0.0670 | 0.666 | 0.0000 | 0.0476 |
| 204.3 | B | 0.4882 | 0.617 | -0.0090 | 0.2365 |
| 205.3 | A | 0.2947 | 1.424 | 0.0000 | 0.3032 |
| 220.9 | B | 0.0805 | 0.968 | -0.0410 | 0.0410 |
| 235.2 | A | 0.0851 | 1.148 | 0.0000 | 0.0527 |
| 263.9 | B | 0.6003 | 0.251 | 0.0365 | 0.0454 |
| 266.0 | A | 0.5225 | 1.628 | 0.0000 | 0.3256 |
| 282.0 | B | 1.1369 | 0.280 | 0.0628 | 0.1033 |
| 282.2 | A | 0.4420 | 1.322 | 0.0000 | 0.2307 |
| 289.1 | A | 0.3387 | 1.051 | 0.0000 | 0.1847 |
| 299.3 | A | 0.9587 | 1.414 | 0.0000 | 0.3494 |
| 300.3 | B | 0.7005 | 0.165 | 0.0197 | 0.0256 |
| 303.2 | B | 1.4044 | 0.493 | -0.1160 | 0.1828 |
| 307.4 | B | 0.6467 | 0.446 | 0.0106 | 0.0697 |
| 315.0 | B | 0.4752 | 1.247 | -0.1420 | 0.1420 |
| 318.9 | A | 0.9371 | 1.156 | 0.0000 | 0.2437 |
| 336.5 | A | 1.5222 | 0.992 | 0.0000 | 0.3017 |
| 347.2 | B | 0.5619 | 0.988 | -0.0369 | 0.1079 |
| 348.9 | A | 0.2304 | 2.520 | 0.0000 | 0.1729 |
| 354.9 | B | 1.1010 | 0.578 | -0.1455 | 0.1455 |
| 375.1 | B | 1.2112 | 1.644 | -0.1634 | 0.3403 |
| 376.1 | B | 0.9982 | 0.357 | 0.0296 | 0.0727 |
| 383.4 | A | 0.2783 | 1.758 | 0.0000 | 0.0810 |
| 397.5 | B | 0.0727 | 2.183 | -0.0289 | 0.0289 |
| 403.4 | A | 0.2002 | 1.501 | 0.0000 | 0.0502 |
| 408.6 | A | 0.3010 | 1.198 | 0.0000 | 0.0599 |
| 417.5 | B | 0.7433 | 0.804 | -0.0133 | 0.0951 |
| 421.6 | A | 0.3754 | 1.627 | 0.0000 | 0.1259 |
| 435.7 | B | 0.8321 | 1.204 | -0.0084 | 0.1552 |
| 446.4 | A | 0.2970 | 1.470 | 0.0000 | 0.0944 |
| 450.5 | A | 0.0673 | 2.057 | 0.0000 | 0.0175 |
| 462.8 | B | 0.7871 | 2.042 | -0.1517 | 0.1517 |
| 468.1 | B | 0.6285 | 0.029 | 0.0000 | 0.0029 |
| 482.6 | A | 0.3040 | 2.964 | 0.0000 | 0.1209 |
| 485.3 | A | 0.2225 | 1.686 | 0.0000 | 0.0559 |
| 490.8 | A | 0.0324 | 3.236 | 0.0000 | 0.0146 |
| 494.6 | B | 0.5433 | 2.785 | 0.0951 | 0.1305 |
| 535.3 | A | 0.3654 | 5.945 | 0.0000 | 0.2492 |
| 543.8 | B | 0.8018 | 2.155 | -0.0015 | 0.1844 |
| 573.4 | A | 0.4042 | 1.951 | 0.0000 | 0.0931 |
| 581.9 | B | 0.3014 | 2.108 | -0.0545 | 0.0545 |
| 587.8 | B | 0.1220 | 1.566 | -0.0113 | 0.0118 |
| 597.5 | A | 0.5012 | 4.660 | 0.0000 | 0.2106 |
| 615.0 | B | 0.4338 | 2.617 | 0.0115 | 0.0864 |
| 634.3 | B | 0.4652 | 2.812 | 0.0411 | 0.0770 |
| 646.2 | A | 0.4260 | 5.750 | 0.0000 | 0.1947 |

Together with the electrons' part, the tensor at zero strain is:

```
 0.000   0.959   0.000
 0.000   0.852   0.000
 0.000  -0.889   0.000
-0.860   0.000  -0.812
 0.000  -0.853   0.000
 0.782   0.000  -1.225
```

So r₆₃ is -0.448 from the electrons plus -0.777 from the ions, or -1.225 pm/V. The bound on d gives an error of 0.024, an error of 0.268 Å² in each atom's Raman slopes 0.089, the tests of the frequencies 0.001 and the error of ε∞ 0.015, which is 0.093 in quadrature. A slow field also strains the crystal, which adds a part that isn't included. The light's frequency is taken as zero.

The error bars are numerical, and rounded up. They leave out the functional's own error, which is usually the larger, and all effects of temperature.
